# Excerpts of the DFT runs: DyZnBi2Cl11

Calculated with VASP (r²SCAN+rVV10).

The nominal charges in DyZnBi2Cl11 are Dy +3, Zn +2, Bi +3 and Cl -1.

VASP, the last line of OSZICAR for every state that had DFT:
polymorph F1, state F1-1, 60 atoms: 1 F= -.97375147E+03 E0= -.97375147E+03  d E =-.163350E-81
    E0 / atoms = -973.75147 / 60 = -16.22919 eV
polymorph S70, state S70, 30 atoms: 1 F= -.48686006E+03 E0= -.48686006E+03  d E =-.154697E-81
    E0 / atoms = -486.86006 / 30 = -16.22867 eV
polymorph F1, state F1-39, 60 atoms: 1 F= -.97371547E+03 E0= -.97371547E+03  d E =-.274806-100
    E0 / atoms = -973.71547 / 60 = -16.22859 eV
polymorph S70, state S69, 30 atoms: 1 F= -.48685438E+03 E0= -.48685438E+03  d E =-.207699-147
    E0 / atoms = -486.85438 / 30 = -16.22848 eV
polymorph S70, state S71, 30 atoms: 1 F= -.48685445E+03 E0= -.48685445E+03  d E =-.351287-110
    E0 / atoms = -486.85445 / 30 = -16.22848 eV
polymorph S70, state S73, 30 atoms: 1 F= -.48685334E+03 E0= -.48685334E+03  d E =-.599787-111
    E0 / atoms = -486.85334 / 30 = -16.22844 eV
polymorph F3, state F3-1, 45 atoms: 1 F= -.73024349E+03 E0= -.73024349E+03  d E =-.495529E-53
    E0 / atoms = -730.24349 / 45 = -16.22763 eV
polymorph S83, state S83, 60 atoms: 1 F= -.97365252E+03 E0= -.97365252E+03  d E =-.923772E-37
    E0 / atoms = -973.65252 / 60 = -16.22754 eV
polymorph S81, state S79, 30 atoms: 1 F= -.48682374E+03 E0= -.48682374E+03  d E =-.597182E-72
    E0 / atoms = -486.82374 / 30 = -16.22746 eV
polymorph S81, state S81, 30 atoms: 1 F= -.48682320E+03 E0= -.48682320E+03  d E =-.851630-101
    E0 / atoms = -486.82320 / 30 = -16.22744 eV
polymorph S83, state S106, 60 atoms: 1 F= -.97364116E+03 E0= -.97364116E+03  d E =-.134474E-73
    E0 / atoms = -973.64116 / 60 = -16.22735 eV
polymorph S94, state S93, 60 atoms: 1 F= -.97363536E+03 E0= -.97363536E+03  d E =-.559564E-55
    E0 / atoms = -973.63536 / 60 = -16.22726 eV
polymorph S94, state S94, 60 atoms: 1 F= -.97362921E+03 E0= -.97362921E+03  d E =-.686595E-57
    E0 / atoms = -973.62921 / 60 = -16.22715 eV
polymorph F2, state F2-1, 60 atoms: 1 F= -.97362648E+03 E0= -.97362648E+03  d E =-.417983-120
    E0 / atoms = -973.62648 / 60 = -16.22711 eV
polymorph F2, state F2-32, 60 atoms: 1 F= -.97362109E+03 E0= -.97362109E+03  d E =-.171951-127
    E0 / atoms = -973.62109 / 60 = -16.22702 eV
polymorph F2, state F2-176, 60 atoms: 1 F= -.97358672E+03 E0= -.97358672E+03  d E =-.205772E-28
    E0 / atoms = -973.58672 / 60 = -16.22645 eV
polymorph F3, state F3-4, 45 atoms: 1 F= -.73018897E+03 E0= -.73018897E+03  d E =-.183784E-23
    E0 / atoms = -730.18897 / 45 = -16.22642 eV
polymorph F3, state F3-18, 45 atoms: 1 F= -.73017908E+03 E0= -.73017908E+03  d E =-.802138E-46
    E0 / atoms = -730.17908 / 45 = -16.22620 eV
polymorph S82, state S82, 60 atoms: 1 F= -.97354398E+03 E0= -.97354398E+03  d E =-.118773-105
    E0 / atoms = -973.54398 / 60 = -16.22573 eV
polymorph F2, state F2-200, 60 atoms: 1 F= -.97353219E+03 E0= -.97353219E+03  d E =-.463498-121
    E0 / atoms = -973.53219 / 60 = -16.22554 eV
polymorph F1, state F1-200, 60 atoms: 1 F= -.97346234E+03 E0= -.97346234E+03  d E =-.624536E-80
    E0 / atoms = -973.46234 / 60 = -16.22437 eV
polymorph F1, state F1-154, 60 atoms: 1 F= -.97345241E+03 E0= -.97345241E+03  d E =-.125480E-31
    E0 / atoms = -973.45241 / 60 = -16.22421 eV
polymorph F1, state F1-SQS, 60 atoms: 1 F= -.97342836E+03 E0= -.97342836E+03  d E =-.160328-102
    E0 / atoms = -973.42836 / 60 = -16.22381 eV
polymorph F3, state F3-36, 45 atoms: 1 F= -.72997305E+03 E0= -.72997305E+03  d E =-.972734E-74
    E0 / atoms = -729.97305 / 45 = -16.22162 eV
polymorph S735, state S735, 30 atoms: 1 F= -.48653384E+03 E0= -.48653384E+03  d E =-.565998E-48
    E0 / atoms = -486.53384 / 30 = -16.21779 eV
polymorph S377, state S377, 60 atoms: 1 F= -.97304201E+03 E0= -.97304201E+03  d E =-.515406E-35
    E0 / atoms = -973.04201 / 60 = -16.21737 eV
polymorph S774, state S774, 15 atoms: 1 F= -.24325566E+03 E0= -.24325566E+03  d E =-.745599E-50
    E0 / atoms = -243.25566 / 15 = -16.21704 eV
polymorph S774, state S873, 15 atoms: 1 F= -.24325519E+03 E0= -.24325519E+03  d E =-.213962E-51
    E0 / atoms = -243.25519 / 15 = -16.21701 eV
polymorph S872, state S872, 60 atoms: 1 F= -.97296249E+03 E0= -.97296249E+03  d E =-.274880E-81
    E0 / atoms = -972.96249 / 60 = -16.21604 eV
polymorph S587, state S587, 30 atoms: 1 F= -.48646279E+03 E0= -.48646279E+03  d E =-.119942E-46
    E0 / atoms = -486.46279 / 30 = -16.21543 eV
The same for the competing phases that are in no reaction up to 1200 K:
Cl3Dy (a lone molecule), 4 atoms: 1 F= -.56497369E+02 E0= -.56497369E+02  d E =-.232366E-16
    E0 / atoms = -56.49737 / 4 = -14.12434 eV

VASP's OSZICAR for state F3-18:
       N       E                     dE             d eps       ncg     rms          rms(c)
DAV:   1    -0.730236266838E+03   -0.73024E+03   -0.86462E+00  8760   0.185E+01    0.480E+00
DAV:   2    -0.730174145384E+03    0.62121E-01   -0.10154E+00  9780   0.123E+01    0.293E+00
DAV:   3    -0.730177131353E+03   -0.29860E-02   -0.98601E-02 10530   0.274E+00    0.107E+00
DAV:   4    -0.730179298729E+03   -0.21674E-02   -0.24555E-02 10395   0.804E-01    0.322E-01
DAV:   5    -0.730179006967E+03    0.29176E-03   -0.26486E-03 10350   0.227E-01    0.191E-01
DAV:   6    -0.730179088194E+03   -0.81228E-04   -0.13361E-03  9000   0.111E-01    0.574E-02
DAV:   7    -0.730179083509E+03    0.46855E-05   -0.10476E-04  8340   0.841E-02
   1 F= -.73017908E+03 E0= -.73017908E+03  d E =-.802138E-46

VASP's OUTCAR for state F3-18, positions and forces, with the atoms in the order Cl Cl Cl Cl Cl Cl Cl Cl Cl Cl Cl Cl Cl Cl Cl Cl Cl Cl Cl Cl Cl Cl Cl Cl Cl Cl Cl Cl Cl Cl Cl Cl Cl Zn Zn Zn Dy Dy Dy Bi Bi Bi Bi Bi Bi:
 POSITION                                       TOTAL-FORCE (eV/Angst)
 -----------------------------------------------------------------------------------
      2.29734      4.60133      3.69530        -0.004764     -0.005155     -0.002010
      9.29404     12.44828     11.94395        -0.003629      0.000386     -0.000789
      3.65442      2.91193      6.66984         0.000732      0.000190     -0.007475
      7.25042     11.97656     16.49940         0.002580     -0.003827      0.000856
      5.99025     13.52992     13.74566         0.001783     -0.002485      0.000126
      5.46920      5.58714      1.91160        -0.003120      0.004884      0.006284
      9.30840     14.46030     14.94826         0.003278     -0.003142     -0.004019
      5.97969     13.14632     10.49357         0.002258     -0.003058      0.001554
      7.04970      3.78598      9.11278        -0.003341     -0.002630     -0.007176
      5.29682      5.79798      5.25556        -0.000522      0.004950      0.000308
      2.40321      6.68427      0.79672        -0.003680     -0.000395     -0.008939
      6.94300     10.05296      6.86432         0.001396      0.002251     -0.005899
      4.21877      8.98585     12.06541        -0.000471     -0.000560     -0.001116
      6.20972     11.67623      3.64794        -0.002143      0.002046      0.000281
      8.59601      8.33019     16.49552         0.009963     -0.007215     -0.003028
      7.32161      9.94918     13.75331        -0.001191     -0.001908      0.001091
      6.75705      1.91902      1.87823        -0.000425      0.000238     -0.004901
      4.24610     10.96550     14.88558        -0.000604     -0.001369     -0.001365
      7.04279      9.98483     10.49856         0.002208     -0.006084     -0.001234
      3.71160     10.19838      8.65396        -0.002653      0.005182      0.002265
      6.70386      1.61765      5.21770         0.003845     -0.004910      0.001184
      3.69596      2.92723      0.75176         0.002574     -0.006246     -0.001490
      7.46098      8.29825      3.68665         0.000300     -0.000535     -0.001028
      5.51790      5.15180     11.96528         0.002987      0.001843      0.001650
      2.33534      6.72557      6.93367         0.003181     -0.000516      0.001285
      3.58487      4.59001     16.47389         0.006412     -0.001844      0.000312
      2.25016      6.20614     13.76620        -0.000358      0.001867     -0.000300
      4.22763      9.26738      1.92104        -0.000022      0.000690     -0.003368
      5.44109      7.23089     14.83149         0.002227     -0.001034      0.000852
      2.36946      6.47633     10.51920        -0.001501      0.001962     -0.003762
      5.45217      7.11965      8.82258        -0.003091     -0.003565     -0.000815
      3.99492      9.29486      5.19271         0.003665     -0.000679      0.001119
      7.52714     10.13524      0.81504         0.000262     -0.002749      0.003481
      7.40485      5.96792      8.66540        -0.016506      0.008395      0.012151
      2.66549      8.98595      7.03477        -0.012622      0.005355     -0.010251
      5.80814      9.37117      8.69839         0.000865     -0.004356      0.006662
      4.84678     13.12192     16.40742        -0.003600     -0.000441     -0.001272
      5.45732     11.29444     12.39441         0.004057      0.003785     -0.000870
      8.66157     10.67134      3.33086         0.002418      0.000811     -0.000979
      1.70899      3.85946     11.69321         0.004256      0.003238      0.007216
      4.64277      3.21933      4.46487        -0.001635     -0.000777      0.017284
      6.21767      9.47690     16.75970        -0.008827      0.009610     -0.006233
      7.47908      5.80563     16.65086        -0.004938      0.007042      0.004266
      6.59770      7.55322     12.53022         0.002246     -0.001647     -0.003973
      3.57174      6.89189      3.37470         0.016149      0.002402      0.012063
 -----------------------------------------------------------------------------------
    total drift:                               -0.008818      0.003391      0.014807
